# A comparison of methods: Al2ZnW3O13

The nominal charges in Al2ZnW3O13 are Al +3, Zn +2, W +6 and O -2.

VASP's OUTCAR for polymorph F1, relaxed in r2SCAN+D3(BJ)
  FREE ENERGIE OF THE ION-ELECTRON SYSTEM (eV)
  ---------------------------------------------------
  free  energy   TOTEN  =      -309.66960755 eV
  energy  without entropy=     -309.66960755  energy(sigma->0) =     -309.66960755
 Edisp (eV)   -1.65686
  in kB      -4.23251    -4.03004    -4.13074    -0.03651    -0.11683    -0.08307
  external pressure =       -4.13 kB  Pullay stress =        0.00 kB
 VOLUME and BASIS-vectors are now :
 -----------------------------------------------------------------------------
  energy-cutoff  :      600.00
  volume of cell :      219.08
      direct lattice vectors                 reciprocal lattice vectors
     4.987073191  0.006704609  0.000050641     0.200568172 -0.036711239 -0.039841140
     0.898438401  4.908102896  0.000391802    -0.000274046  0.203794361  0.006427505
     1.727100972 -0.280035202  8.952603366    -0.000001123 -0.000008711  0.111699297
  length of vectors
     4.987077698  4.989655875  9.121973717     0.207756162  0.203895879  0.111699297

VASP's OUTCAR for polymorph F1, relaxed in r2SCAN+D4
  FREE ENERGIE OF THE ION-ELECTRON SYSTEM (eV)
  ---------------------------------------------------
  free  energy   TOTEN  =      -309.61015359 eV
  energy  without entropy=     -309.61015359  energy(sigma->0) =     -309.61015359
  Edisp (eV):   -1.59645
  in kB      -4.37588    -4.26182    -3.97887    -0.08214     0.06940    -0.16008
  external pressure =       -4.21 kB  Pullay stress =        0.00 kB
 VOLUME and BASIS-vectors are now :
 -----------------------------------------------------------------------------
  energy-cutoff  :      600.00
  volume of cell :      219.22
      direct lattice vectors                 reciprocal lattice vectors
     4.988750156  0.007460158  0.000198637     0.200507539 -0.036742243 -0.039841624
     0.899482747  4.908607510 -0.000004444    -0.000304988  0.203779658  0.006443665
     1.727904795 -0.280565637  8.954618625    -0.000004448  0.000000916  0.111675101
  length of vectors
     4.988755738  4.990340359  9.124120055     0.207703203  0.203881737  0.111675101

VASP's OUTCAR for polymorph F1, relaxed in r2SCAN+rVV10
  FREE ENERGIE OF THE ION-ELECTRON SYSTEM (eV)
  ---------------------------------------------------
  free  energy   TOTEN  =      -303.77124894 eV
  energy  without entropy=     -303.77124894  energy(sigma->0) =     -303.77124894
  in kB      -3.97117    -4.20822    -3.93381    -0.06753    -0.12798    -0.11339
  external pressure =       -4.04 kB  Pullay stress =        0.00 kB
 VOLUME and BASIS-vectors are now :
 -----------------------------------------------------------------------------
  energy-cutoff  :      600.00
  volume of cell :      218.04
      direct lattice vectors                 reciprocal lattice vectors
     4.982382875  0.001920167  0.002061782     0.200718476 -0.036347964  0.006545674
     0.886591834  4.895713796 -0.000937306    -0.000062188  0.204263919 -0.039955186
     0.025127732  1.748520440  8.938966522    -0.000046302  0.000029802  0.111864056
  length of vectors
     4.982383671  4.975345167  9.108406975     0.204088037  0.208134978  0.111864070

VASP's OUTCAR for polymorph F3, relaxed in r2SCAN+D3(BJ)
  FREE ENERGIE OF THE ION-ELECTRON SYSTEM (eV)
  ---------------------------------------------------
  free  energy   TOTEN  =      -619.33808676 eV
  energy  without entropy=     -619.33808676  energy(sigma->0) =     -619.33808676
 Edisp (eV)   -3.30704
  in kB      -3.88720    -3.94747    -3.52858    -0.07565    -0.06030     0.00552
  external pressure =       -3.79 kB  Pullay stress =        0.00 kB
 VOLUME and BASIS-vectors are now :
 -----------------------------------------------------------------------------
  energy-cutoff  :      600.00
  volume of cell :      441.94
      direct lattice vectors                 reciprocal lattice vectors
     7.312650426  0.002195419  0.000229964     0.136725232  0.075707732  0.043322741
    -3.570379792  6.451646142 -0.006428227    -0.000047964  0.155017781  0.045287456
    -1.452739793 -2.737385995  9.368462292    -0.000003389  0.000104508  0.106771114
  length of vectors
     7.312650759  7.373695893  9.867716084     0.162179868  0.161497580  0.106771165

VASP's OUTCAR for polymorph F3, relaxed in r2SCAN+D4
  FREE ENERGIE OF THE ION-ELECTRON SYSTEM (eV)
  ---------------------------------------------------
  free  energy   TOTEN  =      -619.15636142 eV
  energy  without entropy=     -619.15636142  energy(sigma->0) =     -619.15636142
  Edisp (eV):   -3.12062
  in kB      -3.48390    -3.44407    -3.44220    -0.00038     0.05213    -0.17245
  external pressure =       -3.46 kB  Pullay stress =        0.00 kB
 VOLUME and BASIS-vectors are now :
 -----------------------------------------------------------------------------
  energy-cutoff  :      600.00
  volume of cell :      442.83
      direct lattice vectors                 reciprocal lattice vectors
     7.315597510  0.000006676 -0.002055947     0.136706308  0.075603794  0.043206257
    -3.573749883  6.458745266  0.005751613     0.000012503  0.154795687  0.044991081
    -1.455436497 -2.723436109  9.370620783     0.000029986 -0.000078425  0.106698380
  length of vectors
     7.315597799  7.381538574  9.866302930     0.162084327  0.161201434  0.106698413

VASP's OUTCAR for polymorph F3, relaxed in r2SCAN+rVV10
  FREE ENERGIE OF THE ION-ELECTRON SYSTEM (eV)
  ---------------------------------------------------
  free  energy   TOTEN  =      -607.50616201 eV
  energy  without entropy=     -607.50616201  energy(sigma->0) =     -607.50616201
  in kB      -2.44201    -2.45108    -2.58013     0.15814     0.01363    -0.11020
  external pressure =       -2.49 kB  Pullay stress =        0.00 kB
 VOLUME and BASIS-vectors are now :
 -----------------------------------------------------------------------------
  energy-cutoff  :      600.00
  volume of cell :      441.38
      direct lattice vectors                 reciprocal lattice vectors
     7.310689502 -0.010373632 -0.063333404     0.137257789  0.075565211  0.042081889
    -3.562207353  6.453121504  0.031111144     0.000611217  0.155083481  0.045152172
    -1.374586516 -2.724111845  9.375073184     0.000925218 -0.000004162  0.106800281
  length of vectors
     7.310971189  7.371096680  9.859121190     0.162236516  0.161523925  0.106804289

VASP's OUTCAR for polymorph S4, relaxed in r2SCAN+D3(BJ)
  FREE ENERGIE OF THE ION-ELECTRON SYSTEM (eV)
  ---------------------------------------------------
  free  energy   TOTEN  =      -619.34699611 eV
  energy  without entropy=     -619.34699611  energy(sigma->0) =     -619.34699611
 Edisp (eV)   -3.27749
  in kB      -3.25500    -3.16555    -3.01697    -0.01955    -0.00939     0.01324
  external pressure =       -3.15 kB  Pullay stress =        0.00 kB
 VOLUME and BASIS-vectors are now :
 -----------------------------------------------------------------------------
  energy-cutoff  :      600.00
  volume of cell :      443.15
      direct lattice vectors                 reciprocal lattice vectors
     7.302524849  0.001905130  0.001231513     0.136961591 -0.076407401 -0.016124984
     3.599076142  6.451399609  0.000032174    -0.000037842  0.155026313 -0.015431665
     1.630298139  0.936886887  9.407955863    -0.000017928  0.000009472  0.106295179
  length of vectors
     7.302525202  7.387415379  9.594022232     0.157659708  0.155792475  0.106295181

VASP's OUTCAR for polymorph S4, relaxed in r2SCAN+D4
  FREE ENERGIE OF THE ION-ELECTRON SYSTEM (eV)
  ---------------------------------------------------
  free  energy   TOTEN  =      -619.15694330 eV
  energy  without entropy=     -619.15694330  energy(sigma->0) =     -619.15694330
  Edisp (eV):   -3.08280
  in kB      -3.30266    -3.19237    -2.96671    -0.04157    -0.06689     0.01725
  external pressure =       -3.15 kB  Pullay stress =        0.00 kB
 VOLUME and BASIS-vectors are now :
 -----------------------------------------------------------------------------
  energy-cutoff  :      600.00
  volume of cell :      443.85
      direct lattice vectors                 reciprocal lattice vectors
     7.304984428  0.003063432  0.001241205     0.136927597 -0.076381633 -0.016091333
     3.601310853  6.455571883  0.001971144    -0.000062350  0.154944449 -0.015467598
     1.631007765  0.940488121  9.414630792    -0.000018039 -0.000022371  0.106223014
  length of vectors
     7.304985176  7.392148002  9.601040422     0.157614249  0.155714588  0.106223018

VASP's OUTCAR for polymorph S4, relaxed in r2SCAN+rVV10
  FREE ENERGIE OF THE ION-ELECTRON SYSTEM (eV)
  ---------------------------------------------------
  free  energy   TOTEN  =      -607.53167141 eV
  energy  without entropy=     -607.53167141  energy(sigma->0) =     -607.53167141
  in kB      -3.51560    -3.76391    -3.28632    -0.12851     0.06934     0.05836
  external pressure =       -3.52 kB  Pullay stress =        0.00 kB
 VOLUME and BASIS-vectors are now :
 -----------------------------------------------------------------------------
  energy-cutoff  :      600.00
  volume of cell :      442.63
      direct lattice vectors                 reciprocal lattice vectors
     7.301213187  0.003091431 -0.031008664     0.136924547 -0.076310387 -0.016788777
     3.594052630  6.450346204 -0.006813372    -0.000130447  0.155087010 -0.015253244
     1.667715244  0.925430975  9.395035873     0.000451830 -0.000139395  0.106372715
  length of vectors
     7.301279689  7.384052200  9.586678032     0.157649833  0.155835359  0.106373766

VASP's OUTCAR for polymorph F2, relaxed in r2SCAN+D3(BJ)
  FREE ENERGIE OF THE ION-ELECTRON SYSTEM (eV)
  ---------------------------------------------------
  free  energy   TOTEN  =      -619.50746720 eV
  energy  without entropy=     -619.50746720  energy(sigma->0) =     -619.50746720
 Edisp (eV)   -3.34283
  in kB      -3.78913    -3.93609    -3.66643    -0.02057     0.19838    -0.03489
  external pressure =       -3.80 kB  Pullay stress =        0.00 kB
 VOLUME and BASIS-vectors are now :
 -----------------------------------------------------------------------------
  energy-cutoff  :      600.00
  volume of cell :      433.54
      direct lattice vectors                 reciprocal lattice vectors
     7.282417356  0.002792480  0.002734182     0.137351686 -0.076304422 -0.014346600
     3.590791658  6.463167157  0.002304065    -0.000054120  0.154757932 -0.013909277
     1.422693824  0.828594826  9.213607604    -0.000040746 -0.000016057  0.108542855
  length of vectors
     7.282418405  7.393667544  9.359550854     0.157777297  0.155381751  0.108542864

VASP's OUTCAR for polymorph F2, relaxed in r2SCAN+D4
  FREE ENERGIE OF THE ION-ELECTRON SYSTEM (eV)
  ---------------------------------------------------
  free  energy   TOTEN  =      -619.34065256 eV
  energy  without entropy=     -619.34065256  energy(sigma->0) =     -619.34065256
  Edisp (eV):   -3.17276
  in kB      -3.63771    -3.82775    -3.57731    -0.02356     0.26784    -0.03999
  external pressure =       -3.68 kB  Pullay stress =        0.00 kB
 VOLUME and BASIS-vectors are now :
 -----------------------------------------------------------------------------
  energy-cutoff  :      600.00
  volume of cell :      434.00
      direct lattice vectors                 reciprocal lattice vectors
     7.284688258  0.003262917  0.003049649     0.137314400 -0.076269644 -0.014340624
     3.592328083  6.466951423  0.003228064    -0.000063451  0.154674564 -0.013924913
     1.423589209  0.830237773  9.215593160    -0.000045418 -0.000028940  0.108521358
  length of vectors
     7.284689627  7.397722094  9.361787131     0.157727475  0.155300122  0.108521371

VASP's OUTCAR for polymorph F2, relaxed in r2SCAN+rVV10
  FREE ENERGIE OF THE ION-ELECTRON SYSTEM (eV)
  ---------------------------------------------------
  free  energy   TOTEN  =      -607.72294049 eV
  energy  without entropy=     -607.72294049  energy(sigma->0) =     -607.72294049
  in kB      -4.33740    -4.40999    -4.18504     0.02899    -0.02719     0.02438
  external pressure =       -4.31 kB  Pullay stress =        0.00 kB
 VOLUME and BASIS-vectors are now :
 -----------------------------------------------------------------------------
  energy-cutoff  :      600.00
  volume of cell :      433.11
      direct lattice vectors                 reciprocal lattice vectors
     7.277216640 -0.005243803 -0.002958617     0.137354284 -0.076398076 -0.014364891
     3.590404732  6.455259533 -0.000831050     0.000105945  0.154851728 -0.013866771
     1.422243438  0.824260750  9.215474939     0.000044107 -0.000010563  0.108507264
  length of vectors
     7.277219131  7.386567706  9.360938016     0.157826536  0.155471400  0.108507274

VASP's OUTCAR for polymorph S5, relaxed in r2SCAN+D3(BJ)
  FREE ENERGIE OF THE ION-ELECTRON SYSTEM (eV)
  ---------------------------------------------------
  free  energy   TOTEN  =      -619.31092559 eV
  energy  without entropy=     -619.31092559  energy(sigma->0) =     -619.31092559
 Edisp (eV)   -3.24605
  in kB      -3.20232    -3.82259    -3.87234     0.08359    -0.02496    -0.02585
  external pressure =       -3.63 kB  Pullay stress =        0.00 kB
 VOLUME and BASIS-vectors are now :
 -----------------------------------------------------------------------------
  energy-cutoff  :      600.00
  volume of cell :      447.05
      direct lattice vectors                 reciprocal lattice vectors
     7.516691144 -0.002537755 -0.004231059     0.133001116 -0.030544016 -0.045893889
     1.714905660  7.467918541 -0.000345464     0.000027440  0.133898359 -0.031562677
     3.178158392  1.876098375  7.961736095     0.000070681 -0.000010422  0.125574988
  length of vectors
     7.516692763  7.662291359  8.775515798     0.143973896  0.137568070  0.125575009

VASP's OUTCAR for polymorph S5, relaxed in r2SCAN+D4
  FREE ENERGIE OF THE ION-ELECTRON SYSTEM (eV)
  ---------------------------------------------------
  free  energy   TOTEN  =      -619.24311766 eV
  energy  without entropy=     -619.24311766  energy(sigma->0) =     -619.24311766
  Edisp (eV):   -3.17789
  in kB      -2.72868    -3.45171    -3.62334     0.06628    -0.04689    -0.02669
  external pressure =       -3.27 kB  Pullay stress =        0.00 kB
 VOLUME and BASIS-vectors are now :
 -----------------------------------------------------------------------------
  energy-cutoff  :      600.00
  volume of cell :      447.12
      direct lattice vectors                 reciprocal lattice vectors
     7.516052294 -0.002762084 -0.004431573     0.133010298 -0.030529346 -0.045879646
     1.714536946  7.468742545  0.000768132     0.000030583  0.133887574 -0.031579394
     3.177619305  1.877461137  7.962974033     0.000074020 -0.000029905  0.125558734
  length of vectors
     7.516054108  7.663011988  8.776735169     0.143974728  0.137561410  0.125558759

VASP's OUTCAR for polymorph S5, relaxed in r2SCAN+rVV10
  FREE ENERGIE OF THE ION-ELECTRON SYSTEM (eV)
  ---------------------------------------------------
  free  energy   TOTEN  =      -607.44999415 eV
  energy  without entropy=     -607.44999415  energy(sigma->0) =     -607.44999415
  in kB      -2.13335    -3.67501    -3.93475     0.01577    -0.13767    -0.26413
  external pressure =       -3.25 kB  Pullay stress =        0.00 kB
 VOLUME and BASIS-vectors are now :
 -----------------------------------------------------------------------------
  energy-cutoff  :      600.00
  volume of cell :      446.47
      direct lattice vectors                 reciprocal lattice vectors
     7.513374732  0.014367449  0.003891887     0.133177793 -0.030346160 -0.045908610
     1.702400447  7.463709421  0.004944929    -0.000240049  0.134057240 -0.031471500
     3.174169769  1.876227942  7.967843397    -0.000064902 -0.000068375  0.125546430
  length of vectors
     7.513389477  7.655400059  8.779641987     0.144100016  0.137702057  0.125546466

VASP's OUTCAR for polymorph S13, relaxed in r2SCAN+D3(BJ)
  FREE ENERGIE OF THE ION-ELECTRON SYSTEM (eV)
  ---------------------------------------------------
  free  energy   TOTEN  =      -309.67260973 eV
  energy  without entropy=     -309.67260973  energy(sigma->0) =     -309.67260973
 Edisp (eV)   -1.60753
  in kB      -4.67631    -4.76472    -4.56983    -0.04420    -0.04508    -0.03766
  external pressure =       -4.67 kB  Pullay stress =        0.00 kB
 VOLUME and BASIS-vectors are now :
 -----------------------------------------------------------------------------
  energy-cutoff  :      600.00
  volume of cell :      225.93
      direct lattice vectors                 reciprocal lattice vectors
     5.126335561 -0.008364882 -0.004089528     0.195109674  0.014377155  0.018925131
    -0.376427550  5.113366856 -0.003752346     0.000346430  0.195616417  0.034137555
    -0.725505463 -1.503308109  8.621680142     0.000092697  0.000091956  0.116010508
  length of vectors
     5.126344017  5.127205124  8.781780111     0.196551896  0.198573098  0.116010581

VASP's OUTCAR for polymorph S13, relaxed in r2SCAN+D4
  FREE ENERGIE OF THE ION-ELECTRON SYSTEM (eV)
  ---------------------------------------------------
  free  energy   TOTEN  =      -309.68134277 eV
  energy  without entropy=     -309.68134277  energy(sigma->0) =     -309.68134277
  Edisp (eV):   -1.61401
  in kB      -4.20877    -4.13806    -4.16796     0.06308     0.00184    -0.02634
  external pressure =       -4.17 kB  Pullay stress =        0.00 kB
 VOLUME and BASIS-vectors are now :
 -----------------------------------------------------------------------------
  energy-cutoff  :      600.00
  volume of cell :      226.22
      direct lattice vectors                 reciprocal lattice vectors
     5.129688079 -0.009080151 -0.003648275     0.194982571  0.014401756  0.018912938
    -0.377381815  5.116708943 -0.005642461     0.000370392  0.195503165  0.034207639
    -0.725024783 -1.507309244  8.622409547     0.000082743  0.000134030  0.116007249
  length of vectors
     5.129697413  5.130610030  8.783142290     0.196426355  0.198473644  0.116007356

VASP's OUTCAR for polymorph S13, relaxed in r2SCAN+rVV10
  FREE ENERGIE OF THE ION-ELECTRON SYSTEM (eV)
  ---------------------------------------------------
  free  energy   TOTEN  =      -303.73341387 eV
  energy  without entropy=     -303.73341387  energy(sigma->0) =     -303.73341387
  in kB      -1.93121    -1.90228    -1.78574     0.07785    -0.09582    -0.02852
  external pressure =       -1.87 kB  Pullay stress =        0.00 kB
 VOLUME and BASIS-vectors are now :
 -----------------------------------------------------------------------------
  energy-cutoff  :      600.00
  volume of cell :      224.19
      direct lattice vectors                 reciprocal lattice vectors
     5.109837386  0.013763690 -0.000004631     0.195661691  0.014579119  0.018811402
    -0.380628910  5.096535482  0.009116721    -0.000528206  0.196110765  0.034384867
    -0.714669252 -1.510517489  8.604112016     0.000000665 -0.000207787  0.116187075
  length of vectors
     5.109855923  5.110737266  8.764882133     0.197103823  0.199103064  0.116187261

VASP's OUTCAR for polymorph S12, relaxed in r2SCAN+D3(BJ)
  FREE ENERGIE OF THE ION-ELECTRON SYSTEM (eV)
  ---------------------------------------------------
  free  energy   TOTEN  =      -619.36211977 eV
  energy  without entropy=     -619.36211977  energy(sigma->0) =     -619.36211977
 Edisp (eV)   -3.32762
  in kB      -3.46125    -3.57302    -3.43394    -0.06461    -0.01269     0.00684
  external pressure =       -3.49 kB  Pullay stress =        0.00 kB
 VOLUME and BASIS-vectors are now :
 -----------------------------------------------------------------------------
  energy-cutoff  :      600.00
  volume of cell :      436.36
      direct lattice vectors                 reciprocal lattice vectors
     7.280333820 -0.001039050  0.001261531     0.137361460  0.076023735  0.033063224
    -3.569020111  6.450306006 -0.003948181     0.000013316  0.155069913  0.050875529
    -0.549534768 -3.049232294  9.294281854    -0.000018639  0.000055554  0.107610160
  length of vectors
     7.280334004  7.371863245  9.797115965     0.160439882  0.163202321  0.107610176

VASP's OUTCAR for polymorph S12, relaxed in r2SCAN+D4
  FREE ENERGIE OF THE ION-ELECTRON SYSTEM (eV)
  ---------------------------------------------------
  free  energy   TOTEN  =      -619.16355290 eV
  energy  without entropy=     -619.16355290  energy(sigma->0) =     -619.16355290
  Edisp (eV):   -3.12389
  in kB      -3.03000    -3.12412    -3.00523    -0.09218    -0.05677     0.07194
  external pressure =       -3.05 kB  Pullay stress =        0.00 kB
 VOLUME and BASIS-vectors are now :
 -----------------------------------------------------------------------------
  energy-cutoff  :      600.00
  volume of cell :      437.10
      direct lattice vectors                 reciprocal lattice vectors
     7.282178874 -0.001592707  0.003573138     0.137321960  0.076006396  0.033018039
    -3.570414526  6.453981644 -0.007497898     0.000008933  0.155007172  0.050887130
    -0.546497175 -3.054276409  9.303720434    -0.000052732  0.000095730  0.107512213
  length of vectors
     7.282179924  7.375757261  9.807470492     0.160388541  0.163146325  0.107512268

VASP's OUTCAR for polymorph S12, relaxed in r2SCAN+rVV10
  FREE ENERGIE OF THE ION-ELECTRON SYSTEM (eV)
  ---------------------------------------------------
  free  energy   TOTEN  =      -607.57119982 eV
  energy  without entropy=     -607.57119982  energy(sigma->0) =     -607.57119982
  in kB      -3.65964    -3.31753    -3.34771     0.04183     0.05031    -0.01823
  external pressure =       -3.44 kB  Pullay stress =        0.00 kB
 VOLUME and BASIS-vectors are now :
 -----------------------------------------------------------------------------
  energy-cutoff  :      600.00
  volume of cell :      435.44
      direct lattice vectors                 reciprocal lattice vectors
     7.280711573 -0.003160086 -0.000171005     0.137382963  0.075968537  0.033113110
    -3.565488346  6.447164471  0.001682229     0.000068528  0.155131562  0.050910402
    -0.552709204 -3.044605219  9.278108656     0.000002520 -0.000026727  0.107771967
  length of vectors
     7.280712261  7.367403864  9.780511676     0.160442436  0.163271783  0.107771970

VASP's OUTCAR for polymorph S19, relaxed in r2SCAN+D3(BJ)
  FREE ENERGIE OF THE ION-ELECTRON SYSTEM (eV)
  ---------------------------------------------------
  free  energy   TOTEN  =      -619.18165302 eV
  energy  without entropy=     -619.18165302  energy(sigma->0) =     -619.18165302
 Edisp (eV)   -3.32943
  in kB      -2.93078    -2.74489    -3.03384     0.21961     0.03511     0.32771
  external pressure =       -2.90 kB  Pullay stress =        0.00 kB
 VOLUME and BASIS-vectors are now :
 -----------------------------------------------------------------------------
  energy-cutoff  :      600.00
  volume of cell :      437.07
      direct lattice vectors                 reciprocal lattice vectors
     7.315346813  0.001692153  0.008594399     0.136622705  0.073860929  0.050328795
    -3.511392180  6.492521813  0.003819030    -0.000083941  0.153953760  0.041136889
    -2.058555302 -2.458281813  9.195856489    -0.000127652 -0.000132967  0.108680508
  length of vectors
     7.315352057  7.381241706  9.738817997     0.163261103  0.159354984  0.108680664

VASP's OUTCAR for polymorph S19, relaxed in r2SCAN+D4
  FREE ENERGIE OF THE ION-ELECTRON SYSTEM (eV)
  ---------------------------------------------------
  free  energy   TOTEN  =      -619.01201438 eV
  energy  without entropy=     -619.01201438  energy(sigma->0) =     -619.01201438
  Edisp (eV):   -3.15692
  in kB      -3.26784    -3.45481    -3.23797    -0.04037    -0.02721     0.04498
  external pressure =       -3.32 kB  Pullay stress =        0.00 kB
 VOLUME and BASIS-vectors are now :
 -----------------------------------------------------------------------------
  energy-cutoff  :      600.00
  volume of cell :      437.85
      direct lattice vectors                 reciprocal lattice vectors
     7.319699244  0.000705340  0.001007164     0.136603645  0.073640219  0.050099674
    -3.505210425  6.501370236  0.001241396    -0.000020426  0.153794937  0.040740191
    -2.060081088 -2.437213698  9.199491795    -0.000014953 -0.000028816  0.108690674
  length of vectors
     7.319699347  7.386089399  9.737278572     0.163074876  0.159099486  0.108690679

VASP's OUTCAR for polymorph S19, relaxed in r2SCAN+rVV10
  FREE ENERGIE OF THE ION-ELECTRON SYSTEM (eV)
  ---------------------------------------------------
  free  energy   TOTEN  =      -607.37618121 eV
  energy  without entropy=     -607.37618121  energy(sigma->0) =     -607.37618121
  in kB      -2.96716    -3.07164    -2.99586     0.03024    -0.03306    -0.05103
  external pressure =       -3.01 kB  Pullay stress =        0.00 kB
 VOLUME and BASIS-vectors are now :
 -----------------------------------------------------------------------------
  energy-cutoff  :      600.00
  volume of cell :      435.87
      direct lattice vectors                 reciprocal lattice vectors
     7.307004562 -0.004664546 -0.023400930     0.137061692  0.074277297  0.049739081
    -3.504855653  6.482026998 -0.021833894     0.000228409  0.154532711  0.040517945
    -2.038475214 -2.415657009  9.224644385     0.000348237  0.000554190  0.108627343
  length of vectors
     7.307043522  7.368932343  9.751145780     0.163636795  0.159756423  0.108629314

VASP's OUTCAR for polymorph S202, relaxed in r2SCAN+D3(BJ)
  FREE ENERGIE OF THE ION-ELECTRON SYSTEM (eV)
  ---------------------------------------------------
  free  energy   TOTEN  =      -618.39460456 eV
  energy  without entropy=     -618.39460456  energy(sigma->0) =     -618.39460456
 Edisp (eV)   -2.56802
  in kB      -3.16757    -3.02566    -2.75639    -0.00205    -0.02616    -0.04048
  external pressure =       -2.98 kB  Pullay stress =        0.00 kB
 VOLUME and BASIS-vectors are now :
 -----------------------------------------------------------------------------
  energy-cutoff  :      600.00
  volume of cell :      604.49
      direct lattice vectors                 reciprocal lattice vectors
     5.492424093  0.000429979 -0.000792589     0.182068987  0.000022506  0.000126821
    -0.001196931  9.671373700  0.002034778    -0.000003224  0.103390827  0.033746428
    -0.007467032 -3.714081676 11.379040071     0.000012682 -0.000018487  0.087874850
  length of vectors
     5.492424167  9.671373988 11.969837567     0.182069033  0.108758837  0.087874852

VASP's OUTCAR for polymorph S202, relaxed in r2SCAN+D4
  FREE ENERGIE OF THE ION-ELECTRON SYSTEM (eV)
  ---------------------------------------------------
  free  energy   TOTEN  =      -618.29296713 eV
  energy  without entropy=     -618.29296713  energy(sigma->0) =     -618.29296713
  Edisp (eV):   -2.46511
  in kB      -2.70880    -2.65565    -2.46268    -0.00534    -0.05142    -0.03132
  external pressure =       -2.61 kB  Pullay stress =        0.00 kB
 VOLUME and BASIS-vectors are now :
 -----------------------------------------------------------------------------
  energy-cutoff  :      600.00
  volume of cell :      604.91
      direct lattice vectors                 reciprocal lattice vectors
     5.493684227  0.000452435 -0.000877828     0.182027227  0.000021694  0.000129595
    -0.001157817  9.673401583  0.006903609    -0.000003129  0.103352211  0.033685766
    -0.007660064 -3.709136757 11.380102389     0.000014043 -0.000062696  0.087852247
  length of vectors
     5.493684315  9.673404116 11.969314289     0.182027274  0.108703313  0.087852270

VASP's OUTCAR for polymorph S202, relaxed in r2SCAN+rVV10
  FREE ENERGIE OF THE ION-ELECTRON SYSTEM (eV)
  ---------------------------------------------------
  free  energy   TOTEN  =      -605.96591104 eV
  energy  without entropy=     -605.96591104  energy(sigma->0) =     -605.96591104
  in kB      -2.36777    -2.90242    -2.76870    -0.02361     0.27980     0.03024
  external pressure =       -2.68 kB  Pullay stress =        0.00 kB
 VOLUME and BASIS-vectors are now :
 -----------------------------------------------------------------------------
  energy-cutoff  :      600.00
  volume of cell :      602.32
      direct lattice vectors                 reciprocal lattice vectors
     5.485403132 -0.000055835  0.000034453     0.182302007  0.000035485  0.000101658
    -0.001853286  9.664034484 -0.049852387     0.000000846  0.103648163  0.033286664
    -0.005635054 -3.655041959 11.381086254    -0.000000548  0.000454008  0.088010880
  length of vectors
     5.485403132  9.664163244 11.953597274     0.182302038  0.108862040  0.088012051

VASP's OUTCAR for polymorph S244, relaxed in r2SCAN+D3(BJ)
  FREE ENERGIE OF THE ION-ELECTRON SYSTEM (eV)
  ---------------------------------------------------
  free  energy   TOTEN  =      -618.31752281 eV
  energy  without entropy=     -618.31752281  energy(sigma->0) =     -618.31752281
 Edisp (eV)   -2.59794
  in kB      -2.96499    -2.86578    -2.93050     0.04302     0.03020     0.10626
  external pressure =       -2.92 kB  Pullay stress =        0.00 kB
 VOLUME and BASIS-vectors are now :
 -----------------------------------------------------------------------------
  energy-cutoff  :      600.00
  volume of cell :      598.21
      direct lattice vectors                 reciprocal lattice vectors
     5.446326396  0.007542795  0.035344075     0.183521168  0.003189179  0.013008142
    -0.169917132  9.642712570  0.033137075    -0.000364493  0.103581786  0.034060876
    -0.741056209 -3.742209712 11.372421920    -0.000569299 -0.000311729  0.087792343
  length of vectors
     5.446446301  9.644266463 11.995218971     0.184009244  0.109038812  0.087794742

VASP's OUTCAR for polymorph S244, relaxed in r2SCAN+D4
  FREE ENERGIE OF THE ION-ELECTRON SYSTEM (eV)
  ---------------------------------------------------
  free  energy   TOTEN  =      -618.21407467 eV
  energy  without entropy=     -618.21407467  energy(sigma->0) =     -618.21407467
  Edisp (eV):   -2.48718
  in kB      -3.05253    -2.92817    -2.78973    -0.01088     0.00063     0.01306
  external pressure =       -2.92 kB  Pullay stress =        0.00 kB
 VOLUME and BASIS-vectors are now :
 -----------------------------------------------------------------------------
  energy-cutoff  :      600.00
  volume of cell :      599.77
      direct lattice vectors                 reciprocal lattice vectors
     5.449312819  0.009597694  0.043763924     0.183401878  0.003105562  0.012704269
    -0.166378411  9.648055965  0.043408844    -0.000454508  0.103487470  0.033898188
    -0.725397984 -3.732229608 11.384363709    -0.000703303 -0.000406539  0.087661687
  length of vectors
     5.449497004  9.649588075 12.002477958     0.183867593  0.108898807  0.087665451

VASP's OUTCAR for polymorph S244, relaxed in r2SCAN+rVV10
  FREE ENERGIE OF THE ION-ELECTRON SYSTEM (eV)
  ---------------------------------------------------
  free  energy   TOTEN  =      -605.90114071 eV
  energy  without entropy=     -605.90114071  energy(sigma->0) =     -605.90114071
  in kB      -2.59175    -2.70277    -2.33622    -0.00345     0.06276    -0.17985
  external pressure =       -2.54 kB  Pullay stress =        0.00 kB
 VOLUME and BASIS-vectors are now :
 -----------------------------------------------------------------------------
  energy-cutoff  :      600.00
  volume of cell :      591.48
      direct lattice vectors                 reciprocal lattice vectors
     5.430632531 -0.042615385 -0.174922853     0.184426335  0.002190465  0.008336848
    -0.110289354  9.623609393 -0.088752506     0.001901065  0.104242998  0.033624130
    -0.470467550 -3.658505095 11.368857222     0.002852451  0.000847490  0.088350351
  length of vectors
     5.433616085  9.624650565 11.952276510     0.184627663  0.109548157  0.088400449

VASP's OUTCAR for WO3, relaxed in r2SCAN+D3(BJ)
  FREE ENERGIE OF THE ION-ELECTRON SYSTEM (eV)
  ---------------------------------------------------
  free  energy   TOTEN  =      -648.86305794 eV
  energy  without entropy=     -648.86305794  energy(sigma->0) =     -648.86305794
 Edisp (eV)   -2.44728
  in kB      -4.52613    -4.64670    -3.77657     0.00693     0.21019     0.08314
  external pressure =       -4.32 kB  Pullay stress =        0.00 kB
 VOLUME and BASIS-vectors are now :
 -----------------------------------------------------------------------------
  energy-cutoff  :      600.00
  volume of cell :      416.40
      direct lattice vectors                 reciprocal lattice vectors
     7.339517444 -0.002795811 -0.002916741     0.136246483 -0.002924234 -0.002874291
     0.159175781  7.417372775 -0.001040957     0.000050084  0.134817101 -0.003198589
     0.165252258  0.181406836  7.648691725     0.000051963  0.000017233  0.130739782
  length of vectors
     7.339518556  7.419080597  7.652627121     0.136308169  0.134855049  0.130739793

VASP's OUTCAR for WO3, relaxed in r2SCAN+D4
  FREE ENERGIE OF THE ION-ELECTRON SYSTEM (eV)
  ---------------------------------------------------
  free  energy   TOTEN  =      -648.94944400 eV
  energy  without entropy=     -648.94944400  energy(sigma->0) =     -648.94944400
  Edisp (eV):   -2.52754
  in kB      -4.74250    -4.87046    -4.47323    -0.03600     0.13450     0.03878
  external pressure =       -4.70 kB  Pullay stress =        0.00 kB
 VOLUME and BASIS-vectors are now :
 -----------------------------------------------------------------------------
  energy-cutoff  :      600.00
  volume of cell :      417.46
      direct lattice vectors                 reciprocal lattice vectors
     7.344276842 -0.004979167 -0.005170532     0.136156527 -0.002853154 -0.002817468
     0.155478278  7.423423188 -0.003827526     0.000089104  0.134705249 -0.003155959
     0.162196865  0.179279886  7.656750799     0.000091990  0.000065411  0.130600222
  length of vectors
     7.344280350  7.425052186  7.660566683     0.136215558  0.134742243  0.130600271

VASP's OUTCAR for WO3, relaxed in r2SCAN+rVV10
  FREE ENERGIE OF THE ION-ELECTRON SYSTEM (eV)
  ---------------------------------------------------
  free  energy   TOTEN  =      -638.21887854 eV
  energy  without entropy=     -638.21887854  energy(sigma->0) =     -638.21887854
  in kB      -5.51639    -5.44660    -5.47223    -0.01073     0.05248     0.01351
  external pressure =       -5.48 kB  Pullay stress =        0.00 kB
 VOLUME and BASIS-vectors are now :
 -----------------------------------------------------------------------------
  energy-cutoff  :      600.00
  volume of cell :      409.95
      direct lattice vectors                 reciprocal lattice vectors
     7.302994820 -0.009113379 -0.005830504     0.136922281 -0.003911587 -0.003711751
     0.210518685  7.373197866 -0.004365246     0.000166074  0.135619273 -0.003964036
     0.212720330  0.222254923  7.612790745     0.000104962  0.000074770  0.131352757
  length of vectors
     7.303002834  7.376203898  7.619004536     0.137028423  0.135677295  0.131352820

VASP's OUTCAR for Al2ZnO4, relaxed in r2SCAN+D3(BJ)
  FREE ENERGIE OF THE ION-ELECTRON SYSTEM (eV)
  ---------------------------------------------------
  free  energy   TOTEN  =      -135.15285117 eV
  energy  without entropy=     -135.15285117  energy(sigma->0) =     -135.15285117
 Edisp (eV)   -1.54992
  in kB      -2.33939    -2.33939    -2.33939    -0.00000    -0.00000     0.00000
  external pressure =       -2.34 kB  Pullay stress =        0.00 kB
 VOLUME and BASIS-vectors are now :
 -----------------------------------------------------------------------------
  energy-cutoff  :      600.00
  volume of cell :      130.62
      direct lattice vectors                 reciprocal lattice vectors
     0.000000000  4.027086894  4.027086894    -0.124159228  0.124159228  0.124159228
     4.027086894  0.000000000  4.027086894     0.124159228 -0.124159228  0.124159228
     4.027086894  4.027086894  0.000000000     0.124159228  0.124159228 -0.124159228
  length of vectors
     5.695160902  5.695160902  5.695160902     0.215050091  0.215050091  0.215050091

VASP's OUTCAR for Al2ZnO4, relaxed in r2SCAN+D4
  FREE ENERGIE OF THE ION-ELECTRON SYSTEM (eV)
  ---------------------------------------------------
  free  energy   TOTEN  =      -135.01235713 eV
  energy  without entropy=     -135.01235713  energy(sigma->0) =     -135.01235713
  Edisp (eV):   -1.40790
  in kB      -2.19915    -2.19915    -2.19915     0.00000    -0.00000     0.00000
  external pressure =       -2.20 kB  Pullay stress =        0.00 kB
 VOLUME and BASIS-vectors are now :
 -----------------------------------------------------------------------------
  energy-cutoff  :      600.00
  volume of cell :      130.78
      direct lattice vectors                 reciprocal lattice vectors
     0.000000000  4.028719446  4.028719446    -0.124108915  0.124108915  0.124108915
     4.028719446  0.000000000  4.028719446     0.124108915 -0.124108915  0.124108915
     4.028719446  4.028719446  0.000000000     0.124108915  0.124108915 -0.124108915
  length of vectors
     5.697469680  5.697469680  5.697469680     0.214962947  0.214962947  0.214962947

VASP's OUTCAR for Al2ZnO4, relaxed in r2SCAN+rVV10
  FREE ENERGIE OF THE ION-ELECTRON SYSTEM (eV)
  ---------------------------------------------------
  free  energy   TOTEN  =      -131.18057870 eV
  energy  without entropy=     -131.18057870  energy(sigma->0) =     -131.18057870
  in kB      -2.02705    -2.02705    -2.02705     0.00000    -0.00000     0.00000
  external pressure =       -2.03 kB  Pullay stress =        0.00 kB
 VOLUME and BASIS-vectors are now :
 -----------------------------------------------------------------------------
  energy-cutoff  :      600.00
  volume of cell :      131.03
      direct lattice vectors                 reciprocal lattice vectors
    -0.000000000  4.031273739  4.031273739    -0.124030277  0.124030277  0.124030277
     4.031273739  0.000000000  4.031273739     0.124030277 -0.124030277  0.124030277
     4.031273739  4.031273739 -0.000000000     0.124030277  0.124030277 -0.124030277
  length of vectors
     5.701081995  5.701081995  5.701081995     0.214826742  0.214826742  0.214826742
